# Searches of neighbouring compositions: KRbV3AgO9

DFT here is VASP in r²SCAN+rVV10. “The potential” is a learned interatomic potential.

KRbV4Ag2O12, as DFT relaxed it:
C2; a 10.607, b 10.070, c 5.763, α 90.0, β 103.0, γ 90.0
K 2b 0.000 0.801 0.500
Rb 2a 0.000 0.199 0.000
V 4c 0.713 0.585 0.535
V 4c 0.713 0.414 0.035
Ag 2a 0.000 0.602 0.000
Ag 2b 0.000 0.404 0.500
O 4c 0.652 0.484 0.275
O 4c 0.652 0.511 0.772
O 4c 0.843 0.236 0.520
O 4c 0.873 0.584 0.598
O 4c 0.837 0.760 0.026
O 4c 0.873 0.423 0.100
Rb has 8 O at 2.76–2.98 Å; K has 8 O at 2.69–2.93 Å; V has 4 O at 1.64–1.80 Å; Ag has 6 O at 2.38–2.41 Å.

The relaxation of KRbV4Ag2O12 on the coarser k-mesh, printed by the script:
step   energy/eV  volume/Å³  force/(eV/Å)  pressure/GPa  cycles
   1  -238.59361    306.535        0.1601        -1.226      23
   2   -238.6122    300.443        0.1728        -0.573      21
   3  -238.58703    296.787        0.1735         0.234      18
   4  -238.62366     298.76        0.1396         0.687      15
   5   -238.6349    301.089        0.0765        -0.231      15
   6  -238.63814    299.532        0.0423         0.008      23
   7   -238.6391    299.849        0.0186         0.016      15

VASP's OSZICAR for KRbV4Ag2O12, on the final 4×3×3 k-mesh:
       N       E                     dE             d eps       ncg     rms          rms(c)
DAV:   1    -0.239628374921E+03   -0.23963E+03   -0.52531E+00  5840   0.381E+01    0.250E+01
DAV:   2    -0.240092622837E+03   -0.46425E+00   -0.44248E+00  6088   0.475E+01    0.180E+01
DAV:   3    -0.239053153290E+03    0.10395E+01   -0.33038E+00  5904   0.477E+01    0.143E+01
DAV:   4    -0.238650360751E+03    0.40279E+00   -0.48442E-01  6184   0.141E+01    0.587E+00
DAV:   5    -0.238640843733E+03    0.95170E-02   -0.55758E-02  6456   0.286E+00    0.592E-01
DAV:   6    -0.238639783117E+03    0.10606E-02   -0.10294E-02  6488   0.974E-01    0.545E-01
DAV:   7    -0.238639006773E+03    0.77634E-03   -0.38993E-03  6488   0.637E-01    0.349E-01
DAV:   8    -0.238638883968E+03    0.12280E-03   -0.11752E-03  6408   0.622E-01    0.301E-01
DAV:   9    -0.238638726197E+03    0.15777E-03   -0.99472E-04  6488   0.285E-01    0.872E-02
DAV:  10    -0.238638753999E+03   -0.27803E-04   -0.23438E-04  6384   0.156E-01    0.970E-02
DAV:  11    -0.238638753531E+03    0.46830E-06   -0.80342E-05  5360   0.112E-01    0.102E-01
DAV:  12    -0.238638759969E+03   -0.64379E-05   -0.31954E-05  4400   0.707E-02    0.230E-02
DAV:  13    -0.238638760095E+03   -0.12584E-06   -0.10843E-05  2920   0.430E-02
   1 F= -.23863876E+03 E0= -.23863876E+03  d E =-.650340E-69

KRb2V4AgO12, as DFT relaxed it:
P-1; a 5.740, b 7.634, c 15.089, α 89.7, β 82.6, γ 82.8
K 2i 0.240 0.893 0.051
Rb 2i 0.222 0.297 0.356
Rb 2i 0.720 0.675 0.157
V 2i 0.261 0.359 0.111
V 2i 0.695 0.628 0.403
V 2i 0.194 0.793 0.324
V 2i 0.758 0.188 0.197
Ag 2i 0.741 0.095 0.451
O 2i 0.643 0.790 0.478
O 2i 0.139 0.942 0.406
O 2i 0.802 0.028 0.122
O 2i 0.315 0.221 0.026
O 2i 0.751 0.434 0.448
O 2i 0.713 0.112 0.299
O 2i 0.249 0.888 0.227
O 2i 0.216 0.561 0.075
O 2i 0.450 0.639 0.339
O 2i 0.951 0.664 0.325
O 2i 0.002 0.317 0.185
O 2i 0.504 0.338 0.177
Rb has 8 O at 2.77–3.10 Å; K has 6 O at 2.57–2.71 Å; V has 4 O at 1.63–1.80 Å; Ag has 6 O at 2.32–2.60 Å.

The relaxation of KRb2V4AgO12 on the coarser k-mesh, printed by the script:
step   energy/eV  volume/Å³  force/(eV/Å)  pressure/GPa  cycles
   1   -478.0064    659.062        0.2468        -1.051      16
   2  -478.02366    645.965        0.2551        -0.442      20
   3  -478.02067    646.033        0.2041        -0.038      19
   4  -478.04676    650.709        0.1973         0.352      24
   5  -478.05534    653.432        0.0806        -0.268      41
   6  -478.06676    649.471        0.0522        -0.101      21
   7  -478.06813    648.886        0.0554         0.111       5
   8  -478.06875    650.438        0.0357        -0.092      23

VASP's OSZICAR for KRb2V4AgO12, on the final 4×3×2 k-mesh:
       N       E                     dE             d eps       ncg     rms          rms(c)
DAV:   1    -0.478908591844E+03   -0.47891E+03   -0.79724E+00 10744   0.296E+01    0.832E+00
DAV:   2    -0.479095230898E+03   -0.18664E+00   -0.38131E+00 11472   0.319E+01    0.940E+00
DAV:   3    -0.478113499974E+03    0.98173E+00   -0.10312E+00 11016   0.206E+01    0.466E+00
DAV:   4    -0.478095560973E+03    0.17939E-01   -0.24559E-01 11944   0.483E+00    0.318E+00
DAV:   5    -0.478099131888E+03   -0.35709E-02   -0.22164E-01 11608   0.560E+00    0.251E+00
DAV:   6    -0.478071313141E+03    0.27819E-01   -0.85447E-02 11736   0.384E+00    0.757E-01
DAV:   7    -0.478070734352E+03    0.57879E-03   -0.20433E-02 12072   0.154E+00    0.798E-01
DAV:   8    -0.478069900093E+03    0.83426E-03   -0.67829E-03 12096   0.674E-01    0.542E-01
DAV:   9    -0.478069601904E+03    0.29819E-03   -0.22042E-03 12000   0.441E-01    0.436E-01
DAV:  10    -0.478069580897E+03    0.21008E-04   -0.16480E-03 11936   0.389E-01    0.363E-01
DAV:  11    -0.478069608645E+03   -0.27749E-04   -0.49520E-04 11976   0.181E-01    0.214E-01
DAV:  12    -0.478069628037E+03   -0.19391E-04   -0.24878E-04 11200   0.137E-01    0.105E-01
DAV:  13    -0.478069609092E+03    0.18945E-04   -0.10680E-04  9280   0.815E-02    0.538E-02
DAV:  14    -0.478069606344E+03    0.27478E-05   -0.22053E-05  5312   0.678E-02
   1 F= -.47806961E+03 E0= -.47806961E+03  d E =-.280290E-21

VAgO3, as DFT relaxed it:
Cm; a 17.868, b 3.558, c 7.945, α 90.0, β 104.5, γ 90.0
V 2a 0.679 0.000 0.561
V 2a 0.627 0.500 0.224
V 2a 0.820 0.500 0.436
V 2a 0.869 0.000 0.774
Ag 2a 0.746 0.000 0.041
Ag 2a 0.000 0.000 0.501
Ag 2a 0.547 0.000 0.863
Ag 2a 0.950 0.500 0.133
O 2a 0.847 0.500 0.710
O 2a 0.761 0.500 0.234
O 2a 0.591 0.000 0.594
O 2a 0.877 0.000 0.989
O 2a 0.650 0.000 0.283
O 2a 0.621 0.500 0.009
O 2a 0.689 0.500 0.492
O 2a 0.739 0.000 0.758
O 2a 0.808 0.000 0.498
O 2a 0.534 0.500 0.234
O 2a 0.962 0.000 0.764
O 2a 0.908 0.500 0.405
V has 5 O at 1.66–2.18 Å, not counting any longer bonds; Ag has 4 to 6 O at 2.22–2.48 Å.

The relaxation of VAgO3 on the coarser k-mesh, printed by the script:
step   energy/eV  volume/Å³  force/(eV/Å)  pressure/GPa  cycles
   1   -245.2705    248.927        0.5866        -3.143      11
   2  -245.32402    244.509        0.0504        -0.083      15
   3  -245.32441    244.435        0.0354         0.109      15
   4  -245.32481    244.462         0.005        -0.019      16

VASP's OSZICAR for VAgO3, on the final 7×3×3 k-mesh:
       N       E                     dE             d eps       ncg     rms          rms(c)
DAV:   1    -0.247117344156E+03   -0.24712E+03   -0.65812E+00 14640   0.356E+01    0.111E+01
DAV:   2    -0.250794135008E+03   -0.36768E+01   -0.13450E+01 14808   0.930E+01    0.163E+01
DAV:   3    -0.245502747798E+03    0.52914E+01   -0.33863E+00 14736   0.412E+01    0.429E+00
DAV:   4    -0.245345306244E+03    0.15744E+00   -0.64907E-01 15056   0.100E+01    0.167E+00
DAV:   5    -0.245328924999E+03    0.16381E-01   -0.16411E-01 14720   0.503E+00    0.864E-01
DAV:   6    -0.245324583965E+03    0.43410E-02   -0.43493E-02 14896   0.356E+00    0.508E-01
DAV:   7    -0.245322736810E+03    0.18472E-02   -0.94887E-03 15024   0.144E+00    0.301E-01
DAV:   8    -0.245322597167E+03    0.13964E-03   -0.32018E-03 14832   0.938E-01    0.179E-01
DAV:   9    -0.245322465819E+03    0.13135E-03   -0.77155E-04 14960   0.413E-01    0.114E-01
DAV:  10    -0.245322317064E+03    0.14876E-03   -0.29303E-04 14560   0.333E-01    0.313E-02
DAV:  11    -0.245322320887E+03   -0.38231E-05   -0.12391E-04 13768   0.104E-01    0.135E-02
DAV:  12    -0.245322324705E+03   -0.38174E-05   -0.59777E-06  6616   0.505E-02
   1 F= -.24532232E+03 E0= -.24532232E+03  d E =-.786777E-14

KVO3, as DFT relaxed it:
Pbcm; a 5.114, b 10.578, c 5.612, α 90.0, β 90.0, γ 90.0
K 4d 0.062 0.896 0.750
V 4d 0.472 0.159 0.750
O 4d 0.399 0.518 0.750
O 4d 0.850 0.649 0.750
O 4c 0.587 0.250 0.000
K has 8 O at 2.69–3.05 Å; V has 4 O at 1.64–1.80 Å.

The relaxation of KVO3 on the coarser k-mesh, printed by the script:
step   energy/eV  volume/Å³  force/(eV/Å)  pressure/GPa  cycles
   1  -216.53101    313.256        0.6052        -2.614      12
   2  -216.55846    307.031        0.5983        -2.013      12
   3  -216.58873     301.54        0.0584         0.269      12
   4  -216.59528    303.943        0.1029           0.2      14
   5  -216.59737    303.601         0.007        -0.043      12

VASP's OSZICAR for KVO3, on the final 5×4×2 k-mesh:
       N       E                     dE             d eps       ncg     rms          rms(c)
DAV:   1    -0.217160517355E+03   -0.21716E+03   -0.38063E+00  6968   0.267E+01    0.589E+00
DAV:   2    -0.217344032712E+03   -0.18352E+00   -0.20704E+00  7240   0.354E+01    0.749E+00
DAV:   3    -0.216592611677E+03    0.75142E+00   -0.55094E-01  7064   0.220E+01    0.104E+00
DAV:   4    -0.216597736405E+03   -0.51247E-02   -0.10742E-01  7544   0.240E+00    0.377E-01
DAV:   5    -0.216597935526E+03   -0.19912E-03   -0.56964E-03  7544   0.712E-01    0.203E-01
DAV:   6    -0.216597802744E+03    0.13278E-03   -0.10986E-03  7408   0.432E-01    0.839E-02
DAV:   7    -0.216597790716E+03    0.12028E-04   -0.17427E-04  6392   0.127E-01    0.337E-02
DAV:   8    -0.216597784354E+03    0.63614E-05   -0.35281E-05  5024   0.103E-01    0.127E-02
DAV:   9    -0.216597783506E+03    0.84834E-06   -0.43647E-06  3360   0.512E-02
   1 F= -.21659778E+03 E0= -.21659778E+03  d E =-.485146E-51

The lowest states of the two searches for KRb2V5Ag2O15, in the potential:
group  atoms  Å³/atom  meV/atom
P-1       50    16.35       0.0
P1        50    15.89       0.1
P1        50    15.91       0.1
P1        50    15.92       0.5
P1        50    16.37       0.6
P1        50    16.33       0.9
P1        50    16.32       0.9
P1        50    16.32       0.9
P1        50    16.36       1.0
P1        50    16.40       1.1
P1        50    16.42       1.1
P1        50    16.40       1.2

The lowest of them:
P-1; a 8.677, b 9.551, c 10.853, α 110.2, β 100.2, γ 95.9
K 2i 0.374 0.346 0.534
Rb 2i 0.036 0.273 0.885
Rb 2i 0.555 0.118 0.715
V 2i 0.158 0.940 0.489
V 2i 0.442 0.445 0.105
V 2i 0.950 0.139 0.288
V 2i 0.237 0.651 0.900
V 2i 0.362 0.740 0.684
Ag 2i 0.844 0.487 0.678
Ag 2i 0.226 0.061 0.075
O 2i 0.018 0.972 0.858
O 2i 0.321 0.281 0.042
O 2i 0.615 0.434 0.768
O 2i 0.313 0.062 0.499
O 2i 0.370 0.530 0.969
O 2i 0.243 0.883 0.638
O 2i 0.846 0.221 0.635
O 2i 0.057 0.551 0.863
O 2i 0.344 0.613 0.530
O 2i 0.097 0.284 0.363
O 2i 0.198 0.760 0.784
O 2i 0.994 0.017 0.395
O 2i 0.253 0.800 0.040
O 2i 0.455 0.162 0.263
O 2i 0.611 0.395 0.216
Rb has 7 O at 2.68–3.27 Å; K has 7 O at 2.59–3.10 Å; V has 5 O at 1.64–2.00 Å, not counting any longer bonds; Ag has 5 O at 2.33–2.52 Å.

The lowest states of the two searches for K2RbV5Ag2O15, in the potential:
group  atoms  Å³/atom  meV/atom
P1        50    16.15       0.0
P1        50    16.16       0.2
P1        50    16.14       0.4
P1        50    16.14       0.4
P1        50    16.11       0.6
P1        50    16.17       0.6
P-1       50    16.17       0.6
P-1       50    16.13       0.7
P1        50    16.22       0.8
P1        50    16.17       0.8
P1        50    16.18       0.8
P1        50    16.13       0.8

The lowest of them:
P1; a 8.622, b 9.533, c 10.830, α 110.2, β 100.2, γ 96.4
K 0.562 0.318 0.925
K 0.091 0.156 0.746
K 0.751 0.085 0.105
K 0.494 0.772 0.166
Rb 0.159 0.708 0.518
Rb 0.678 0.546 0.347
V 0.175 0.292 0.347
V 0.071 0.565 0.917
V 0.361 0.087 0.541
V 0.278 0.365 0.118
V 0.564 0.882 0.745
V 0.485 0.169 0.319
V 0.760 0.689 0.949
V 0.679 0.982 0.529
V 0.963 0.486 0.142
V 0.885 0.779 0.733
Ag 0.347 0.491 0.710
Ag 0.894 0.366 0.557
Ag 0.282 0.942 0.951
Ag 0.964 0.914 0.313
O 0.329 0.201 0.428
O 0.926 0.672 0.849
O 0.029 0.143 0.277
O 0.225 0.707 0.985
O 0.095 0.446 0.770
O 0.142 0.407 0.492
O 0.489 0.959 0.604
O 0.117 0.446 0.027
O 0.177 0.989 0.502
O 0.436 0.487 0.129
O 0.270 0.206 0.991
O 0.381 0.232 0.685
O 0.733 0.825 0.851
O 0.364 0.309 0.268
O 0.431 0.724 0.694
O 0.670 0.266 0.368
O 0.462 0.039 0.165
O 0.522 0.016 0.873
O 0.881 0.547 0.994
O 0.512 0.037 0.421
O 0.577 0.586 0.895
O 0.809 0.143 0.593
O 0.732 0.859 0.400
O 0.777 0.814 0.104
O 0.125 0.407 0.234
O 0.746 0.893 0.662
O 0.803 0.366 0.128
O 0.064 0.886 0.768
O 0.870 0.630 0.593
O 0.969 0.647 0.267
Rb has 6 or 7 O at 2.68–3.11 Å; K has 6 or 7 O at 2.58–3.02 Å; V has 5 O at 1.64–1.99 Å, not counting any longer bonds; Ag has 5 O at 2.33–2.50 Å.

The lowest states of the two searches for K2Rb2V5AgO15, in the potential:
group  atoms  Å³/atom  meV/atom
P-1       50    16.89       0.0
P1        50    16.93       0.0
P-1       50    16.98       0.2
P1        50    16.94       0.3
P1        50    16.91       0.5
P1        50    16.91       0.5
P1        50    16.99       0.7
P1        50    16.91       0.8
P1        50    16.44       0.9
P1        50    17.01       1.0
P1        50    16.42       1.1
P1        50    17.03       1.6

The lowest of them:
P-1; a 8.727, b 9.708, c 10.887, α 109.8, β 99.7, γ 95.1
K 2i 0.423 0.858 0.774
K 2i 0.364 0.297 0.000
Rb 2i 0.241 0.079 0.582
Rb 2i 0.158 0.527 0.820
V 2i 0.750 0.342 0.586
V 2i 0.851 0.071 0.021
V 2i 0.957 0.140 0.792
V 2i 0.354 0.738 0.188
V 2i 0.439 0.455 0.608
Ag 2i 0.041 0.280 0.384
O 2i 0.122 0.504 0.350
O 2i 0.588 0.412 0.490
O 2i 0.863 0.193 0.172
O 2i 0.972 0.933 0.068
O 2i 0.800 0.225 0.454
O 2i 0.258 0.361 0.564
O 2i 0.812 0.242 0.710
O 2i 0.060 0.017 0.336
O 2i 0.124 0.242 0.804
O 2i 0.496 0.133 0.791
O 2i 0.323 0.034 0.026
O 2i 0.191 0.810 0.090
O 2i 0.458 0.583 0.758
O 2i 0.563 0.320 0.661
O 2i 0.367 0.588 0.065
Rb has 6 or 7 O at 2.69–3.22 Å; K has 6 or 7 O at 2.60–3.15 Å; V has 5 O at 1.64–1.97 Å, not counting any longer bonds; Ag has 5 O at 2.34–2.45 Å.

The lowest states of the two searches for KRbV4Ag2O12, in the potential:
group  atoms  Å³/atom  meV/atom
C2        20    15.33       0.0
C2        20    15.33       0.0
Pc        40    15.71      10.4
P-1       40    15.71      10.6
P1        40    15.70      11.1
P1        40    15.71      11.3
P1        40    15.71      11.3
P1        40    15.71      11.3
P1        20    15.81      11.5
P1        60    15.77      11.5
P1        60    15.77      11.5
P1        20    15.76      12.0

The lowest of them:
C2; a 10.666, b 10.185, c 5.777, α 90.0, β 102.4, γ 90.0
K 2b 0.000 0.806 0.500
Rb 2a 0.000 0.194 0.000
V 4c 0.714 0.584 0.532
V 4c 0.714 0.414 0.032
Ag 2a 0.000 0.602 0.000
Ag 2b 0.000 0.404 0.500
O 4c 0.653 0.483 0.274
O 4c 0.654 0.512 0.772
O 4c 0.844 0.233 0.523
O 4c 0.872 0.588 0.592
O 4c 0.838 0.763 0.028
O 4c 0.873 0.419 0.095
Rb has 8 O at 2.77–2.97 Å; K has 8 O at 2.72–2.94 Å; V has 4 O at 1.64–1.81 Å; Ag has 6 O at 2.42–2.46 Å.

The lowest states of the two searches for KRb2V4AgO12, in the potential:
group  atoms  Å³/atom  meV/atom
P-1       40    16.48       0.0
P-1       40    16.43       0.7
P-1       40    16.44       0.9
P-1       40    16.45       1.9
P-1       40    16.45       1.9
C2        20    16.47       2.1
C2        20    16.47       2.1
P2        40    16.49       3.6
P-1       40    16.48       3.8
P1        40    16.52       5.1
P1        40    15.61       5.2
P-1       40    15.61       5.3

The lowest of them:
P-1; a 5.769, b 7.661, c 15.157, α 89.8, β 82.7, γ 82.7
K 2i 0.243 0.896 0.052
Rb 2i 0.225 0.301 0.352
Rb 2i 0.727 0.675 0.161
V 2i 0.263 0.362 0.108
V 2i 0.700 0.629 0.403
V 2i 0.199 0.791 0.324
V 2i 0.761 0.193 0.194
Ag 2i 0.741 0.094 0.451
O 2i 0.649 0.787 0.480
O 2i 0.145 0.945 0.402
O 2i 0.804 0.029 0.121
O 2i 0.317 0.225 0.022
O 2i 0.757 0.435 0.448
O 2i 0.714 0.121 0.296
O 2i 0.255 0.881 0.226
O 2i 0.214 0.564 0.072
O 2i 0.454 0.636 0.340
O 2i 0.954 0.665 0.325
O 2i 0.007 0.318 0.182
O 2i 0.507 0.344 0.173
Rb has 8 O at 2.79–3.07 Å; K has 6 O at 2.59–2.72 Å; V has 4 O at 1.64–1.81 Å; Ag has 6 O at 2.38–2.63 Å.

The lowest of them:
P2/c; a 5.764, b 10.531, c 11.274, α 90.0, β 109.6, γ 90.0
K 2e 0.000 0.343 0.250
K 2e 0.000 0.939 0.250
Rb 2f 0.500 0.565 0.250
V 4g 0.195 0.678 0.465
V 4g 0.687 0.847 0.461
Ag 2f 0.500 0.148 0.250
O 4g 0.311 0.672 0.620
O 4g 0.188 0.535 0.407
O 4g 0.778 0.857 0.616
O 4g 0.888 0.744 0.411
O 4g 0.383 0.777 0.402
O 4g 0.692 0.988 0.399
Rb has 8 O at 2.91–3.03 Å; K has 6 or 8 O at 2.66–2.95 Å; V has 4 O at 1.64–1.81 Å; Ag has 6 O at 2.38–2.54 Å.
